# A search for hops corrected by DFT for S1: ZrBClO3

Its self-consistent runs
| Program | Functional | Cutoff (eV) | Cell | Å³/atom | k-points | Energy (eV) | Pressure (GPa) | Largest force (eV/Å) |
| --- | --- | --- | --- | --- | --- | --- | --- | --- |
| VASP | r2scan+rvv10 (charge +1) | 600 | Zr8B8O24Cl8H1 | 14.590 | 1 | −585.86843 | −2.455 | 0.2698 |
| VASP | r2scan+rvv10 (charge +1) | 600 | Zr8B8O24Cl8H1 | 14.590 | 1 | −585.88932 | −2.206 | 0.1006 |
| VASP | r2scan+rvv10 (charge +1) | 600 | Zr8B8O24Cl8H1 | 14.590 | 1 | −585.58638 | −2.095 | 0.2256 |
| VASP | r2scan+rvv10 (charge +1) | 600 | Zr8B8O24Cl8H1 | 14.590 | 1 | −585.60826 | −1.994 | 0.0383 |
| VASP | r2scan+rvv10 (charge +1) | 600 | Zr8B8O24Cl8H1 | 14.590 | 1 | −585.42505 | −2.022 | 0.5738 |
| VASP | r2scan+rvv10 (charge +1) | 600 | Zr8B8O24Cl8H1 | 14.590 | 1 | −585.45103 | −1.981 | 0.0466 |
| VASP | r2scan+rvv10 (charge +1) | 600 | Zr8B8O24Cl8H1 | 14.590 | 1 | −585.13482 | −2.405 | 0.2923 |
| VASP | r2scan+rvv10 (charge +1) | 600 | Zr8B8O24Cl8H1 | 14.590 | 1 | −585.15156 | −2.236 | 0.1337 |
| VASP | r2scan+rvv10 (charge +1) | 600 | Zr8B8O24Cl8H1 | 14.590 | 1 | −585.28305 | −2.055 | 0.8832 |
| VASP | r2scan+rvv10 (charge +1) | 600 | Zr8B8O24Cl8H1 | 14.590 | 1 | −585.31189 | −1.923 | 0.0600 |
| VASP | r2scan+rvv10 (charge +1) | 600 | Zr8B8O24Cl8H1 | 14.590 | 1 | −585.31718 | −1.965 | 0.3727 |
| VASP | r2scan+rvv10 (charge +1) | 600 | Zr8B8O24Cl8H1 | 14.590 | 1 | −585.08708 | −2.639 | 0.2882 |
| VASP | r2scan+rvv10 (charge +1) | 600 | Zr8B8O24Cl8H1 | 14.590 | 1 | −585.04261 | −2.525 | 0.8148 |
| VASP | r2scan+rvv10 (charge +1) | 600 | Zr8B8O24Cl8H1 | 14.590 | 1 | −585.10864 | −2.565 | 0.0937 |
| VASP | r2scan+rvv10 (charge +1) | 600 | Zr8B8O24Cl8H1 | 14.590 | 1 | −585.40606 | −2.135 | 0.4370 |
| VASP | r2scan+rvv10 (charge +1) | 600 | Zr8B8O24Cl8H1 | 14.590 | 1 | −585.42687 | −1.994 | 0.1762 |
